# A pull to the peak of the stress for F1-1: K16CaPb11Br32O4

Its self-consistent runs, the preliminary ones and those for corrections included. Energies and band edges depend on the program, functional, cutoff and k-points. A gap that is reported also takes in k-points off these meshes
| Program | Functional | Cutoff (eV) | Cell | Å³/atom | k-points | Energy (eV) | Band edges on its mesh (eV) | Pressure (GPa) | Largest force (eV/Å) |
| --- | --- | --- | --- | --- | --- | --- | --- | --- | --- |
| Our DFT code | r2scan+rvv10 | 500 | K16Ca1Pb11O4Br32 | 32.051 | 6 | −249274.18086 | 2.9261 6.6212 | 0.000 | 0.0096 |
| Our DFT code | r2scan+rvv10 | 500 | K16Ca1Pb11O4Br32 | 32.051 | 14 | −249274.18110 | 2.9388 6.6137 | −0.000 | 0.0096 |
| Our DFT code | r2scan+rvv10 | 500 | K16Ca1Pb11O4Br32 | 32.190 | 7 | −249274.16935 | 2.8801 6.5985 | −0.056 | 0.0016 |
| Our DFT code | r2scan+rvv10 | 500 | K16Ca1Pb11O4Br32 | 32.513 | 7 | −249274.15437 | 2.7784 6.4998 | −0.208 | 0.0016 |
| Our DFT code | r2scan+rvv10 | 500 | K16Ca1Pb11O4Br32 | 32.513 | 7 | −249274.15049 | 2.7724 6.5062 | −0.239 | 0.0009 |
| Our DFT code | r2scan+rvv10 | 500 | K16Ca1Pb11O4Br32 | 32.189 | 7 | −249274.16007 | 2.8698 6.5891 | −0.064 | 0.0013 |
| Our DFT code | r2scan+rvv10 | 500 | K16Ca1Pb11O4Br32 | 32.189 | 7 | −249274.16288 | 2.8693 6.5832 | −0.067 | 0.0010 |
| Our DFT code | r2scan+rvv10 | 500 | K16Ca1Pb11O4Br32 | 32.189 | 7 | −249274.16067 | 2.8834 6.5970 | −0.054 | 0.0009 |
| Our DFT code | r2scan+rvv10 | 500 | K16Ca1Pb11O4Br32 | 32.197 | 7 | −249274.16943 | 2.8767 6.5957 | −0.061 | 0.0010 |
| Our DFT code | r2scan+rvv10 | 500 | K16Ca1Pb11O4Br32 | 32.619 | 7 | −249274.00974 | 2.7339 6.4920 | −0.201 | 0.0008 |
| Our DFT code | r2scan+rvv10 | 500 | K16Ca1Pb11O4Br32 | 32.634 | 7 | −249274.01028 | 2.7292 6.4877 | −0.210 | 0.0008 |
| Our DFT code | r2scan+rvv10 | 500 | K16Ca1Pb11O4Br32 | 33.175 | 7 | −249273.60159 | 2.5364 6.3471 | −0.266 | 0.0007 |
| Our DFT code | r2scan+rvv10 | 500 | K16Ca1Pb11O4Br32 | 33.277 | 7 | −249273.60405 | 2.5084 6.3168 | −0.310 | 0.0007 |
| Our DFT code | r2scan+rvv10 | 500 | K16Ca1Pb11O4Br32 | 33.289 | 7 | −249273.60428 | 2.5065 6.3120 | −0.312 | 0.0008 |
| Our DFT code | r2scan+rvv10 | 500 | K16Ca1Pb11O4Br32 | 33.904 | 7 | −249273.11362 | 2.3323 6.1495 | −0.328 | 0.0006 |
| Our DFT code | r2scan+rvv10 | 500 | K16Ca1Pb11O4Br32 | 34.057 | 7 | −249273.12959 | 2.3018 6.0999 | −0.348 | 0.0004 |
| Our DFT code | r2scan+rvv10 | 500 | K16Ca1Pb11O4Br32 | 34.291 | 7 | −249273.20768 | 2.2981 6.0112 | −0.308 | 0.0007 |
| Our DFT code | r2scan+rvv10 | 500 | K16Ca1Pb11O4Br32 | 34.665 | 7 | −249273.26785 | 2.2390 5.8758 | −0.566 | 0.0018 |
| Our DFT code | r2scan+rvv10 | 500 | K16Ca1Pb11O4Br32 | 34.321 | 7 | −249273.38168 | 2.3174 5.9429 | −0.481 | 0.0007 |
| Our DFT code | r2scan+rvv10 | 500 | K16Ca1Pb11O4Br32 | 33.778 | 7 | −249273.41704 | 2.4576 6.0578 | −0.263 | 0.0007 |
| Our DFT code | r2scan+rvv10 | 500 | K16Ca1Pb11O4Br32 | 33.689 | 7 | −249273.41904 | 2.4880 6.0793 | −0.220 | 0.0016 |
| Our DFT code | r2scan+rvv10 | 500 | K16Ca1Pb11O4Br32 | 33.744 | 7 | −249273.42122 | 2.4713 6.0711 | −0.243 | 0.0017 |
| Our DFT code | r2scan+rvv10 | 500 | K16Ca1Pb11O4Br32 | 32.966 | 7 | −249273.82658 | 2.6160 6.3920 | −0.287 | 0.0012 |
| Our DFT code | r2scan+rvv10 | 500 | K16Ca1Pb11O4Br32 | 32.952 | 7 | −249273.82669 | 2.6215 6.3939 | −0.279 | 0.0013 |
| Our DFT code | r2scan+rvv10 | 500 | K16Ca1Pb11O4Br32 | 33.601 | 7 | −249273.36837 | 2.4098 6.2334 | −0.315 | 0.0006 |
| Our DFT code | r2scan+rvv10 | 500 | K16Ca1Pb11O4Br32 | 33.686 | 7 | −249273.37378 | 2.3892 6.2092 | −0.325 | 0.0014 |
| Our DFT code | r2scan+rvv10 | 500 | K16Ca1Pb11O4Br32 | 33.881 | 7 | −249273.40346 | 2.3950 6.1102 | −0.339 | 0.0023 |
| Our DFT code | r2scan+rvv10 | 500 | K16Ca1Pb11O4Br32 | 34.247 | 7 | −249273.42987 | 2.3449 5.9857 | −0.411 | 0.0011 |
| Our DFT code | r2scan+rvv10 | 500 | K16Ca1Pb11O4Br32 | 33.982 | 7 | −249273.49825 | 2.4058 6.0396 | −0.358 | 0.0007 |
| Our DFT code | r2scan+rvv10 | 500 | K16Ca1Pb11O4Br32 | 33.503 | 7 | −249273.53595 | 2.5406 6.1173 | −0.153 | 0.0024 |
| Our DFT code | r2scan+rvv10 | 500 | K16Ca1Pb11O4Br32 | 33.617 | 7 | −249273.56766 | 2.5120 6.1105 | −0.212 | 0.0009 |
| Our DFT code | r2scan+rvv10 | 500 | K16Ca1Pb11O4Br32 | 33.563 | 7 | −249273.57031 | 2.5282 6.1212 | −0.186 | 0.0016 |
| Our DFT code | r2scan+rvv10 | 500 | K16Ca1Pb11O4Br32 | 33.540 | 7 | −249273.57070 | 2.5353 6.1266 | −0.174 | 0.0014 |
| Our DFT code | r2scan+rvv10 | 500 | K16Ca1Pb11O4Br32 | 33.121 | 7 | −249273.71813 | 2.5629 6.3506 | −0.306 | 0.0009 |
| Our DFT code | r2scan+rvv10 | 500 | K16Ca1Pb11O4Br32 | 33.454 | 7 | −249273.48818 | 2.4537 6.2719 | −0.317 | 0.0011 |
| Our DFT code | r2scan+rvv10 | 500 | K16Ca1Pb11O4Br32 | 33.484 | 7 | −249273.48931 | 2.4474 6.2638 | −0.315 | 0.0007 |
| Our DFT code | r2scan+rvv10 | 500 | K16Ca1Pb11O4Br32 | 33.541 | 7 | −249273.49210 | 2.4385 6.2419 | −0.306 | 0.0011 |
| Our DFT code | r2scan+rvv10 | 500 | K16Ca1Pb11O4Br32 | 33.783 | 7 | −249273.53496 | 2.4351 6.1245 | −0.317 | 0.0013 |
| Our DFT code | r2scan+rvv10 | 500 | K16Ca1Pb11O4Br32 | 34.011 | 7 | −249273.46273 | 2.4256 6.0446 | −0.312 | 0.0006 |
| Our DFT code | r2scan+rvv10 | 500 | K16Ca1Pb11O4Br32 | 33.797 | 7 | −249273.54239 | 2.4364 6.1132 | −0.310 | 0.0020 |
| Our DFT code | r2scan+rvv10 | 500 | K16Ca1Pb11O4Br32 | 33.777 | 7 | −249273.54865 | 2.4457 6.1102 | −0.294 | 0.0011 |
| Our DFT code | r2scan+rvv10 | 500 | K16Ca1Pb11O4Br32 | 33.738 | 7 | −249273.57703 | 2.4757 6.0982 | −0.279 | 0.0010 |
| Our DFT code | r2scan+rvv10 | 500 | K16Ca1Pb11O4Br32 | 33.552 | 7 | −249273.49528 | 2.5561 6.1110 | −0.163 | 0.0007 |
| Our DFT code | r2scan+rvv10 | 500 | K16Ca1Pb11O4Br32 | 33.601 | 7 | −249273.60325 | 2.5193 6.1256 | −0.221 | 0.0016 |
| Our DFT code | r2scan+rvv10 | 500 | K16Ca1Pb11O4Br32 | 33.561 | 7 | −249273.61166 | 2.5306 6.1335 | −0.203 | 0.0007 |
| Our DFT code | r2scan+rvv10 | 500 | K16Ca1Pb11O4Br32 | 33.429 | 7 | −249273.62871 | 2.5691 6.1553 | −0.137 | 0.0013 |
| Our DFT code | r2scan+rvv10 | 500 | K16Ca1Pb11O4Br32 | 33.445 | 7 | −249273.62865 | 2.5646 6.1535 | −0.145 | 0.0009 |
